# A swap for S4: Na8Li7Ga7Cu8Br30

Its self-consistent runs, the preliminary ones and those for corrections included. Energies and band edges depend on the cutoff and k-points, and different programs and functionals share no zero. A gap that is reported also takes in k-points off these meshes
| Program | Functional | Cutoff (eV) | Cell | Å³/atom | k-points | Energy (eV) | Band edges on its mesh (eV) | Pressure (GPa) | Largest force (eV/Å) |
| --- | --- | --- | --- | --- | --- | --- | --- | --- | --- |
| Our DFT code | r2scan+rvv10 | 500 | Na8Li7Cu8Ga7Br30 | 24.201 | 6 | −176714.69736 | 4.6101 6.2404 | −0.021 | 0.0526 |
| Our DFT code | r2scan+rvv10 | 500 | Na8Li7Cu8Ga7Br30 | 24.251 | 6 | −176714.76798 | 4.4905 6.1957 | −0.000 | 0.0028 |
| Our DFT code | r2scan+rvv10 | 500 | Na8Li7Cu8Ga7Br30 | 24.251 | 19 | −176714.76875 | 4.4928 6.1956 | −0.000 | 0.0030 |
| Our DFT code | r2scan+rvv10 | 500 | Na8Li7Cu8Ga7Br30 | 24.251 | 6 | −176714.87747 | 4.4840 6.2067 | −0.010 | 0.0203 |
| Our DFT code | r2scan+rvv10 (spin) | 500 | Na8Li7Cu8Ga7Br30 | 24.251 | 6 | −176714.87747 | 4.4840 6.2067 | −0.010 | 0.0203 |
| Our DFT code | r2scan+rvv10 | 500 | Na8Li7Cu8Ga7Br30 | 24.251 | 6 | −176714.84149 | 4.4587 6.1827 | 0.016 | 0.0093 |
| Our DFT code | r2scan+rvv10 (spin) | 500 | Na8Li7Cu8Ga7Br30 | 24.251 | 6 | −176714.84149 | 4.4587 6.1827 | 0.016 | 0.0093 |
| Our DFT code | r2scan+rvv10 | 500 | Na8Li7Cu8Ga7Br30 | 24.251 | 6 | −176714.84617 | 4.5008 6.2104 | −0.016 | 0.0049 |
| Our DFT code | r2scan+rvv10 (spin) | 500 | Na8Li7Cu8Ga7Br30 | 24.251 | 6 | −176714.84617 | 4.5009 6.2103 | −0.016 | 0.0049 |
| Our DFT code | r2scan+rvv10 (spin) | 500 | Na8Li7Cu8Ga7Br30 | 24.251 | 6 | −176714.84617 | 4.5009 6.2104 | −0.016 | 0.0049 |
| Our DFT code | r2scan+rvv10 | 500 | Na8Li7Cu8Ga7Br30 | 24.251 | 7 | −176714.76850 | 4.4960 6.1956 | −0.000 | 0.0030 |
| Our DFT code | r2scan+rvv10 | 500 | Na8Li7Cu8Ga7Br30 | 24.251 | 6 | −176714.76798 | 4.4906 6.1957 |  |  |
| Our DFT code | r2scan+rvv10 | 500 | Na8Li7Cu8Ga7Br30 | 24.251 | 6 | −176714.76780 | 4.5013 6.1957 | 0.000 | 0.0029 |
| Our DFT code | r2scan+rvv10 | 500 | Na8Li7Cu8Ga7Br30 | 24.251 | 7 | −176714.87830 | 4.4775 6.2066 | −0.011 | 0.0200 |
| Our DFT code | r2scan+rvv10 | 500 | Na8Li7Cu8Ga7Br30 | 24.251 | 7 | −176714.84672 | 4.4961 6.2103 | −0.016 | 0.0048 |
| Our DFT code | r2scan+rvv10 | 500 | Na8Li7Cu8Ga7Br30 | 24.251 | 7 | −176714.84237 | 4.4530 6.1827 | 0.016 | 0.0099 |
| Our DFT code | r2scan+rvv10 | 500 | Na8Li7Cu8Ga7Br30 | 24.251 | 6 | −176714.76047 | 4.5009 6.1841 | 0.016 | 0.0124 |
| Our DFT code | r2scan+rvv10 | 500 | Na8Li7Cu8Ga7Br30 | 24.251 | 7 | −176714.76115 | 4.4955 6.1841 | 0.016 | 0.0128 |
